# A swap for S134: LiPa2Cr6CuO24

Its self-consistent runs, the preliminary ones and those for corrections included. Energies and band edges depend on the cutoff and k-points, and different programs and functionals share no zero. A gap that is reported also takes in k-points off these meshes
| Program | Functional | Cutoff (eV) | Cell | Å³/atom | k-points | Energy (eV) | Band edges on its mesh (eV) | Pressure (GPa) | Largest force (eV/Å) |
| --- | --- | --- | --- | --- | --- | --- | --- | --- | --- |
| Our DFT code | r2scan+rvv10 | 500 | Li1Cu1Cr6Pa2O24 | 13.186 | 14 | −68084.57163 | 6.1695 6.8766 | −0.114 | 0.0645 |
| Our DFT code | r2scan+rvv10 | 500 | Li1Cu1Cr6Pa2O24 | 13.194 | 23 | −68084.57352 | 6.1719 6.8744 | 0.001 | 0.0071 |
| Our DFT code | r2scan+rvv10 | 500 | Li1Cu1Cr6Pa2O24 | 13.194 | 52 | −68084.57356 | 6.1796 6.8694 | 0.001 | 0.0071 |
| Our DFT code | r2scan+rvv10 | 500 | Li1Cu1Cr6Pa2O24 | 13.194 | 50 | −68084.57362 | 6.1710 6.8694 | 0.001 | 0.0071 |
| Our DFT code | r2scan+rvv10 | 500 | Cu3Li3Cr18Pa6O72 | 13.194 | 6 | −204253.77235 | 6.2768 6.8686 | −0.020 | 0.0163 |
| Our DFT code | r2scan+rvv10 (spin) | 500 | Cu3Li3Cr18Pa6O72 | 13.194 | 6 | −204253.77235 | 6.2768 6.8686 | −0.020 | 0.0163 |
| Our DFT code | r2scan+rvv10 | 500 | Li3Cu3Pa6Cr18O72 | 13.194 | 6 | −204250.32994 |  | −0.320 | 0.0167 |
| Our DFT code | r2scan+rvv10 (spin) | 500 | Li3Cu3Pa6Cr18O72 | 13.194 | 6 | −204250.97345 |  | −0.213 | 0.7905 |
| Our DFT code | r2scan+rvv10 (spin) | 500 | Li3Cu3Pa6Cr18O72 | 13.194 | 6 | −204251.74429 | 5.6310 6.3344 | −0.126 | 0.0217 |
| Our DFT code | r2scan+rvv10 | 500 | Li1Cu1Cr6Pa2O24 | 13.194 | 14 | −68084.57357 | 6.1643 6.8821 | 0.001 | 0.0071 |
| Our DFT code | r2scan+rvv10 | 500 | Li1Cu1Cr6Pa2O24 | 13.194 | 31 | −68084.57352 | 6.1643 6.8744 |  |  |
| Our DFT code | r2scan+rvv10 | 500 | Li3Cu3Cr18Pa6O72 | 13.194 | 6 | −204249.77393 |  | 0.057 | 0.0115 |
| Our DFT code | r2scan+rvv10 (spin) | 500 | Li3Cu3Cr18Pa6O72 | 13.194 | 6 | −204250.56452 |  | 0.221 | 2.3357 |
| Our DFT code | r2scan+rvv10 (spin) | 500 | Li3Cu3Cr18Pa6O72 | 13.194 | 6 | −204251.48695 | 5.5946 6.3314 | 0.267 | 0.0159 |
| Our DFT code | r2scan+rvv10 | 500 | Li1Cu1Cr6Pa2O24 | 13.194 | 55 | −68084.57356 | 6.1715 6.8744 | 0.001 | 0.0071 |
| Our DFT code | r2scan+rvv10 | 500 | Cu3Li3Cr18Pa6O72 | 13.194 | 19 | −204253.77237 | 6.2739 6.8686 | −0.020 | 0.0163 |
| Our DFT code | r2scan+rvv10 | 500 | Li3Cu3Cr18Pa6O72 | 13.194 | 6 | −204253.72057 | 6.1672 6.8819 | −0.005 | 0.0146 |
